# Phonons of Ag2O in DFT: LiAgH2O2

Calculated with VASP (r²SCAN+rVV10) and phonopy.

## The displacements

| Run | Atom | Displacement (Å) | Energy above the undisplaced cell (meV) | Restoring force over displacement (eV/Å²) | Electronic steps |
| --- | --- | --- | --- | --- | --- |
| 1 | O 1 | 0.0179 0.0089 0.0000 | 3.66 | 14.190 | 10 |
| 2 | Ag 19 | 0.0179 0.0089 0.0000 | 3.77 | 14.719 | 10 |
| 3 | Ag 28 | 0.0179 0.0089 0.0000 | 1.38 | 2.769 | 10 |
| 4 | Ag 28 | 0.0000 −0.0179 0.0089 | 1.37 | 2.771 | 10 |
| 5 | Ag 28 | 0.0089 0.0000 −0.0179 | 3.75 | 14.636 | 10 |
| 6 | O 1 | −0.0179 −0.0089 0.0000 | 3.64 | 14.118 | 10 |
| 7 | Ag 19 | −0.0179 −0.0089 0.0000 | 3.74 | 14.622 | 10 |
| 8 | Ag 28 | −0.0179 −0.0089 0.0000 | 1.37 | 2.772 | 10 |
| 9 | Ag 28 | 0.0000 0.0179 −0.0089 | 1.37 | 2.768 | 10 |
| 10 | Ag 28 | −0.0089 0.0000 0.0179 | 3.74 | 14.630 | 10 |

## The run that the report quotes

```
DAV:   4    -0.786667173933E+03    0.90133E-02   -0.26944E-02 10024   0.104E+00    0.193E-01
DAV:   5    -0.786667271270E+03   -0.97337E-04   -0.46893E-03 10176   0.569E-01    0.852E-02
DAV:   6    -0.786667496075E+03   -0.22481E-03   -0.88276E-04 11680   0.126E-01    0.529E-02
DAV:   7    -0.786667599346E+03   -0.10327E-03   -0.10634E-04 11304   0.500E-02    0.160E-02
DAV:   8    -0.786667593249E+03    0.60968E-05   -0.12882E-05  7840   0.307E-02    0.399E-03
DAV:   9    -0.786667586175E+03    0.70736E-05   -0.32963E-06  4472   0.855E-03    0.205E-03
DAV:  10    -0.786667585529E+03    0.64593E-06   -0.12553E-06  4160   0.660E-03
   1 F= -.78666759E+03 E0= -.78666759E+03  d E =-.262922E-09
```

```
  FREE ENERGIE OF THE ION-ELECTRON SYSTEM (eV)
  ---------------------------------------------------
  free  energy   TOTEN  =      -786.66758553 eV

  energy  without entropy=     -786.66758553  energy(sigma->0) =     -786.66758553
 POSITION                                       TOTAL-FORCE (eV/Angst)
 -----------------------------------------------------------------------------------
      7.11404     -7.08721     -2.36538        -0.253733     -0.127122      0.008519
     11.82692      2.36538     -7.09615         0.003342      0.001337     -0.000822
      7.09615     -2.36538     -7.09615         0.000034      0.000785     -0.000026
      7.09615     -2.36538     -2.36538         0.000723      0.002015     -0.001059
     11.82692     -2.36538     -2.36538         0.002384      0.000467      0.000175
      7.09615      2.36538     -2.36538        -0.000109     -0.000044     -0.000360
      2.36538     -2.36538     -2.36538        -0.000327     -0.000960      0.000712
      7.09615     -2.36538      2.36538        -0.000511     -0.000340      0.001110
      2.36538     -7.09615      2.36538         0.000825      0.000525     -0.000891
      9.46154     -0.00000     -4.73077        -0.008615     -0.004559      0.000865
      4.73077     -4.73077     -4.73077        -0.001118     -0.001053      0.000128
      9.46154     -4.73077     -4.73077        -0.008655     -0.004800      0.000610
      9.46154     -4.73077      0.00000         0.000626      0.001197      0.001412
      4.73077     -0.00000     -4.73077        -0.000044      0.001108     -0.001859
      9.46154     -0.00000      0.00000         0.000702      0.000256      0.000122
      4.73077     -4.73077     -0.00000        -0.008710     -0.003901      0.001084
      0.00000      0.00000      0.00000        -0.009392     -0.005683     -0.000421
      4.73077     -0.00000     -0.00000        -0.001140     -0.001199     -0.001044
      8.27885     -5.91346     -3.54808         0.103714      0.100258     -0.095611
     13.00961      3.54808     -8.27885        -0.001726     -0.001583      0.000839
      3.54808     -1.18269      1.18269         0.000159      0.002735     -0.001613
      8.27885     -1.18269     -3.54808         0.000602      0.000236     -0.000159
      3.54808     -5.91346     -3.54808         0.003702     -0.000496     -0.000935
      8.27885     -5.91346      1.18269         0.001778      0.002068     -0.000512
      3.54808     -1.18269     -3.54808        -0.001319     -0.002070      0.001477
      8.27885     -1.18269      1.18269        -0.001648     -0.001259      0.000733
      3.54808     -5.91346      1.18269        -0.000341      0.000444      0.000349
      5.91346     -5.91346     -1.18269         0.039296     -0.025896     -0.030837
     10.64423      3.54808     -5.91346         0.002439      0.000573      0.000985
      5.91346     -1.18269     -5.91346         0.000480      0.001396     -0.001361
      5.91346     -1.18269     -1.18269        -0.000242      0.000250      0.000050
     10.64423     -1.18269     -1.18269        -0.000657      0.000366      0.000725
      5.91346     -5.91346      3.54808        -0.000864      0.000724      0.000453
      1.18269     -1.18269     -1.18269         0.000578     -0.001148     -0.000898
     10.64423     -1.18269     -5.91346        -0.000323      0.000188      0.000591
      5.91346     -5.91346     -5.91346        -0.000058     -0.001533      0.000101
      8.27885      1.18269     -5.91346         0.039333     -0.026815      0.030347
     13.00961      1.18269     -5.91346        -0.001097      0.000851     -0.000553
      8.27885     -3.54808     -5.91346         0.000886     -0.001235      0.001123
      8.27885     -3.54808     -1.18269         0.000722      0.001234      0.001730
      3.54808     -8.27885     -1.18269         0.002845      0.001173     -0.001802
      8.27885      1.18269     -1.18269        -0.000144     -0.000018     -0.000129
      3.54808     -3.54808     -1.18269        -0.000248     -0.000006      0.000653
      8.27885     -3.54808      3.54808        -0.001341      0.000488     -0.000658
      3.54808      1.18269     -1.18269        -0.000984     -0.001152     -0.000512
      5.91346     -8.27885     -3.54808         0.098154      0.093316      0.088590
     10.64423      1.18269     -8.27885         0.003391     -0.001188     -0.000319
      1.18269     -3.54808      1.18269        -0.000262     -0.000227     -0.000718
      5.91346     -3.54808     -3.54808        -0.000682      0.001243      0.000178
     10.64423     -3.54808     -3.54808        -0.001453     -0.001499     -0.000853
      5.91346      1.18269     -3.54808         0.000530      0.000906      0.000359
     10.64423      1.18269     -3.54808        -0.001273      0.000378     -0.000159
      5.91346     -3.54808      1.18269         0.000709     -0.000822     -0.000078
     10.64423     -3.54808      1.18269        -0.000936      0.000089      0.000169
 -----------------------------------------------------------------------------------
    total drift:                                0.001307      0.001152     -0.001426
```

## Frequencies at the wave vectors that the supercell holds, in THz

(0.222, −0.444, 0.111): 0.24i 0.41 1.40 1.45 1.55 1.62 1.75 1.86 2.12 2.21 4.52 5.94 14.32 14.71 15.60 15.85 16.41 16.53

(0.333, 0.333, −0.333): 0.78 0.78 1.40 1.44 1.58 1.58 1.96 1.96 2.47 2.47 3.23 7.01 14.14 14.14 15.12 16.31 16.77 16.77

Further known sources of error: the form of the fit or interpolation.
